# A search for the first reaction for S1: Dy5Al2N3F12

Its self-consistent runs, the preliminary ones and those for corrections included. Energies and band edges depend on the cutoff and k-points, and different programs and functionals share no zero
| Program | Functional | Cutoff (eV) | Cell | Å³/atom | k-points | Energy (eV) | Pressure (GPa) | Largest force (eV/Å) |
| --- | --- | --- | --- | --- | --- | --- | --- | --- |
| VASP | r2scan+rvv10 (spin) | 500 | Al2N2 | 10.408 | 21 | −38.05245 |  | 0.0016 |
| VASP | r2scan+rvv10 | 600 | Al2N2 | 10.348 | 15 | −38.04971 | 0.057 | 0.0006 |
| VASP | r2scan+rvv10 | 600 | Al2N2 | 10.348 | 56 | −38.05494 | 0.065 | 0.0033 |
| VASP | r2scan+rvv10 (spin) | 500 | Mg4O8 | 9.434 | 8 | −85.56784 |  | 0.1088 |
| VASP | r2scan+rvv10 | 600 | Mg4O8 | 9.289 | 6 | −85.58660 | 0.085 | 0.0065 |
| VASP | r2scan+rvv10 | 600 | Mg4O8 | 9.289 | 22 | −85.58614 | 0.089 | 0.0067 |
| VASP | r2scan+rvv10 (spin) | 500 | Mg1O1 | 9.263 | 16 | −15.89598 |  | 0.0000 |
| VASP | r2scan+rvv10 | 600 | Mg1O1 | 9.173 | 16 | −15.89379 | 0.041 | 0.0000 |
| VASP | r2scan+rvv10 | 600 | Mg1O1 | 9.173 | 47 | −15.89402 | 0.042 | 0.0000 |
| VASP | r2scan+rvv10 (spin) | 500 | Mg12O12 | 9.341 | 7 | −189.66485 |  | 0.0317 |
| VASP | r2scan+rvv10 | 600 | Mg12O12 | 9.227 | 6 | −189.64492 | 0.024 | 0.0032 |
| VASP | r2scan+rvv10 | 600 | Mg12O12 | 9.227 | 14 | −189.64770 | 0.016 | 0.0028 |
| VASP | r2scan+rvv10 (spin) | 500 | Mg8O8 | 9.372 | 8 | −126.07959 |  | 0.0653 |
| VASP | r2scan+rvv10 | 600 | Mg8O8 | 9.251 | 8 | −126.07333 | 0.035 | 0.0068 |
| VASP | r2scan+rvv10 | 600 | Mg8O8 | 9.251 | 21 | −126.07379 | 0.041 | 0.0067 |
| VASP | r2scan+rvv10 (spin) | 500 | Mg2F4 | 10.788 | 20 | −42.61829 |  | 0.0567 |
| VASP | r2scan+rvv10 | 600 | Mg2F4 | 10.663 | 16 | −42.62235 | −0.072 | 0.0026 |
| VASP | r2scan+rvv10 | 600 | Mg2F4 | 10.663 | 63 | −42.62247 | −0.070 | 0.0030 |
| VASP | r2scan+rvv10 (spin, 4f in the core) | 500 | Dy12O8F20 | 13.044 | 6 | −659.58943 |  | 0.1198 |
| VASP | r2scan+rvv10 (4f in the core) | 600 | Dy12O8F20 | 12.733 | 4 | −659.60530 | 0.043 | 0.0096 |
| VASP | r2scan+rvv10 (4f in the core) | 600 | Dy12O8F20 | 12.733 | 18 | −659.60610 | −0.007 | 0.0095 |
| VASP | r2scan+rvv10 (spin) | 500 | Mg2F4 | 10.794 | 15 | −42.63151 |  | 0.0286 |
| VASP | r2scan+rvv10 | 600 | Mg2F4 | 10.663 | 12 | −42.62252 | −0.068 | 0.0003 |
| VASP | r2scan+rvv10 | 600 | Mg2F4 | 10.663 | 42 | −42.62253 | −0.066 | 0.0005 |
